# Phonons of BaGa2 in DFT: Ba3Ta4Ga13

Calculated with VASP (r²SCAN+rVV10) and phonopy.

## The displacements

| Run | Atom | Displacement (Å) | Energy above the undisplaced cell (meV) | Restoring force over displacement (eV/Å²) | Electronic steps |
| --- | --- | --- | --- | --- | --- |
| 1 | Ga 1 | −0.0173 0.0000 −0.0101 | 1.68 | 5.525 | 33 |
| 2 | Ba 25 | −0.0173 0.0000 −0.0101 | 0.81 | 3.098 | 31 |
| 3 | Ga 1 | 0.0173 0.0000 0.0101 | 1.45 | 5.554 | 51 |
| 4 | Ba 25 | 0.0173 0.0000 0.0101 | 0.82 | 3.101 | 34 |

## The run that the report quotes

```
DAV:  45    -0.612778828554E+03    0.56279E-05   -0.14917E-05  7248   0.227E-02    0.356E-02
DAV:  46    -0.612778827378E+03    0.11756E-05   -0.60820E-06  6184   0.459E-02    0.335E-02
DAV:  47    -0.612778820841E+03    0.65367E-05   -0.12179E-06  4320   0.106E-02    0.317E-02
DAV:  48    -0.612778804947E+03    0.15894E-04   -0.13949E-06  4136   0.753E-03    0.368E-02
DAV:  49    -0.612778802997E+03    0.19494E-05   -0.59442E-07  3960   0.100E-02    0.372E-02
DAV:  50    -0.612778800292E+03    0.27052E-05   -0.27377E-07  3768   0.503E-03    0.386E-02
DAV:  51    -0.612778801245E+03   -0.95310E-06   -0.37232E-07  3768   0.104E-02
   1 F= -.61277880E+03 E0= -.61273081E+03  d E =-.959896E-01
```

```
  FREE ENERGIE OF THE ION-ELECTRON SYSTEM (eV)
  ---------------------------------------------------
  free  energy   TOTEN  =      -612.77880125 eV

  energy  without entropy=     -612.68281162  energy(sigma->0) =     -612.73080643
 POSITION                                       TOTAL-FORCE (eV/Angst)
 -----------------------------------------------------------------------------------
     -8.74796      2.53031     -2.54513        -0.114633      0.002528     -0.023925
     -8.76524     -5.06061      2.55521         0.005900      0.001671      0.000398
     -4.38262     -5.06061      2.55521        -0.000124      0.000219     -0.000245
    -13.14786      2.53031      2.55521         0.000736     -0.000476      0.000946
     -6.57393     -1.26515      7.66562         0.000364     -0.001746      0.000881
    -10.95655     -1.26515      2.55521         0.001093      0.002235      0.000722
     -6.57393     -1.26515      2.55521         0.001118      0.000557      0.000551
     -2.19131     -1.26515      2.55521         0.000542      0.003060      0.000140
     -8.76524      2.53031      2.55521        -0.000672     -0.000533     -0.000335
     -4.38262      2.53031      2.55521         0.004755     -0.000906      0.000141
     -6.57393     -1.26515     -2.55521         0.001145     -0.004119      0.000225
     -6.57393      6.32577      2.55521         0.001562     -0.000861      0.000591
     -6.57393      1.26515     -2.55521         0.040454     -0.021094      0.001100
     -6.57393     -6.32577      2.55521         0.001052      0.001178      0.000692
     -6.57393      1.26515      7.66562         0.000723     -0.001185      0.000228
    -10.95655      1.26515      2.55521         0.002395      0.000235      0.000305
    -13.14786     -2.53031      2.55521         0.004810      0.001496      0.001066
     -8.76524     -2.53031      2.55521        -0.002217     -0.000891     -0.000884
     -4.38262     -2.53031      2.55521         0.000629     -0.001668      0.000446
     -8.76524     -2.53031     -2.55521         0.000447      0.000551     -0.000836
     -6.57393      1.26515      2.55521         0.000027      0.000210      0.000577
     -2.19131      1.26515      2.55521         0.035675      0.017661      0.001319
     -8.76524      5.06061      2.55521        -0.000575      0.000591      0.000389
     -4.38262      5.06061      2.55521        -0.000312      0.001066     -0.000758
     -0.00000      0.00000      0.00000        -0.001515      0.002760      0.002134
    -13.14786      0.00000      5.11042        -0.001207      0.000671      0.002650
     -8.76524      0.00000      5.11041        -0.000473      0.000011      0.000010
     -4.38262      0.00000      5.11041        -0.001212     -0.000645      0.002594
     -6.57393     -3.79546      5.11042         0.007628     -0.005161      0.009181
    -10.95655     -3.79546     -0.00000         0.003137      0.002627     -0.004752
     -6.57393     -3.79546      0.00000         0.000419     -0.000697     -0.000238
     -6.57393      3.79546      5.11042         0.000407      0.000676     -0.000221
     -8.76524      0.00000      0.00000        -0.001549     -0.002792      0.002164
     -4.38262     -0.00000     -0.00000        -0.001736      0.000015     -0.002049
    -10.95655      3.79546     -0.00000         0.003250     -0.002665     -0.004803
     -6.57393      3.79546      0.00000         0.007954      0.005419      0.009598
 -----------------------------------------------------------------------------------
    total drift:                               -0.001661     -0.000030     -0.001976
```

## Frequencies at the wave vectors that the supercell holds, in THz

(0.500, 0.000, 0.000): 1.61 2.21 2.50 2.60 2.77 3.16 4.76 5.52 6.24

(−0.167, 0.333, 0.333): 1.75 1.92 2.44 2.67 2.90 3.04 3.63 5.97 5.98

(−0.333, −0.333, −0.333): 1.92 2.12 2.12 3.00 3.00 3.09 5.03 5.03 6.09
